# Fermi surface and conduction: Sr3Y13Al4, polymorph S6

Sr3Y13Al4 is treated as an alloy, with no charges.

The Fermi surface of state S6, which stands for 100% of the polymorph at 300 K (VASP, r²SCAN without spin polarisation or U; no spin–orbit coupling; BoltzTraP2; directions are Cartesian; ± is the change on a mesh twice as coarse)
| Quantity at 300 K | Value |
| --- | --- |
| Bands that are partly filled | 14 |
| The widest one's width (eV) | 0.53 |
| States per eV and atom | 1.11 ± 0.02 |
| Mean σ/τ (10¹⁹ S/(m s)) | 2.4 ± 0.5 |
| Unscreened plasma energy along (0.00, −0.01, 1.00) (eV) | 0.50 ± 0.26 |
| Unscreened plasma energy along (0.00, 1.00, 0.01) (eV) | 0.82 ± 0.21 |
| Unscreened plasma energy along (1.00, 0.00, 0.00) (eV) | 1.60 ± 0.06 |
| Root mean square speed (10⁶ m/s) | 0.11 |
| Resistivity times free path, for grains side by side (10⁻¹⁶ Ω m²) | 57 ± 9 |
| Seebeck coefficient with one time between collisions (μV/K) | −6.1 ± 0.6 |

Conditions
With the bands that adjoin them, those at the Fermi level span at least 2.1 eV. A large cell folds its bands, so one band's width doesn't show that the electrons are localised. Two bands touch within 0.1 eV of the Fermi level. The Fourier series rounds that crossing, which tends to make the density of states too high and the speeds too low.

Wall time and hardware
VASP, r²SCAN, the density and the bands on the dense mesh, with their sums; 40 atoms; 9636 s on 60 CPUs (AMD EPYC)
